# A search for the whole electrode reaction for S1: Rb3Cu2SeBr3

Its self-consistent runs, the preliminary ones and those for corrections included. Energies and band edges depend on the cutoff and k-points, and different programs and functionals share no zero
| Program | Functional | Cutoff (eV) | Cell | Å³/atom | k-points | Energy (eV) | Pressure (GPa) | Largest force (eV/Å) |
| --- | --- | --- | --- | --- | --- | --- | --- | --- |
| VASP | r2scan+rvv10 (spin) | 500 | Rb1Br1 | 35.125 | 10 | −32.89700 |  | 0.0000 |
| VASP | r2scan+rvv10 | 600 | Rb1Br1 | 33.980 | 8 | −32.90203 | 0.019 | 0.0000 |
| VASP | r2scan+rvv10 | 600 | Rb1Br1 | 33.980 | 20 | −32.90230 | 0.028 | 0.0000 |
| VASP | r2scan+rvv10 (spin) | 500 | Cu6Se4 | 17.336 | 8 | −121.78538 |  | 0.0428 |
| VASP | r2scan+rvv10 (spin) | 600 | Cu6Se4 | 17.065 | 12 | −121.77541 | 0.052 | 0.0056 |
| VASP | r2scan+rvv10 | 500 | Cu6Se4 | 17.065 | 26 | −121.79115 |  | 0.0293 |
| VASP | r2scan+rvv10 (spin) | 500 | Cu6Se4 | 17.065 | 26 | −121.79847 |  | 0.0217 |
| VASP | r2scan+rvv10 (spin) | 600 | Cu6Se4 | 17.065 | 42 | −121.77270 | −0.038 | 0.0101 |
| VASP | r2scan+rvv10 (spin) | 500 | Rb1Br1 | 41.707 | 8 | −32.89345 |  | 0.0000 |
| VASP | r2scan+rvv10 | 600 | Rb1Br1 | 40.230 | 8 | −32.89887 | 0.018 | 0.0000 |
| VASP | r2scan+rvv10 | 600 | Rb1Br1 | 40.230 | 16 | −32.89905 | 0.025 | 0.0000 |
| VASP | r2scan+rvv10 (spin) | 500 | Cu7Li1 | 11.500 | 26 | −77.95691 |  | 0.1118 |
| VASP | r2scan+rvv10 | 600 | Cu7Li1 | 11.353 | 50 | −77.89188 | 0.093 | 0.0103 |
| VASP | r2scan+rvv10 (spin) | 500 | Cu7Li1 | 11.353 | 146 | −77.91966 |  | 0.0197 |
| VASP | r2scan+rvv10 | 500 | Cu7Li1 | 11.353 | 146 | −77.91966 |  | 0.0212 |
| VASP | r2scan+rvv10 | 600 | Cu7Li1 | 11.353 | 272 | −77.86855 | −0.115 | 0.0181 |
| VASP | r2scan+rvv10 (spin) | 500 | Li2Se1 | 17.959 | 10 | −26.54861 |  | 0.0000 |
| VASP | r2scan+rvv10 | 600 | Li2Se1 | 17.710 | 8 | −26.54874 | −0.004 | 0.0000 |
| VASP | r2scan+rvv10 | 600 | Li2Se1 | 17.710 | 20 | −26.55889 | −0.231 | 0.0000 |
| VASP | r2scan+rvv10 (spin) | 500 | Cu1 | 11.454 | 20 | −10.59247 |  | 0.0000 |
| VASP | r2scan+rvv10 | 600 | Cu1 | 11.268 | 72 | −10.54407 | −0.086 | 0.0000 |
| VASP | r2scan+rvv10 (spin) | 500 | Cu1 | 11.268 | 120 | −10.55269 |  | 0.0000 |
| VASP | r2scan+rvv10 | 500 | Cu1 | 11.268 | 120 | −10.55269 |  | 0.0000 |
| VASP | r2scan+rvv10 | 600 | Cu1 | 11.268 | 286 | −10.54507 | 0.047 | 0.0000 |
